# The linear electro-optic effect: KY6AgAuBr21, polymorph F2

The nominal charges in KY6AgAuBr21 are K +1, Y +3, Ag +1, Au +1 and Br -1.

## Ordering F2-1 (P1)

It stands for 68% of the polymorph at 300 K. Its modes are its own, so what follows isn't averaged with other orderings.

The modes are from r²SCAN+rVV10, and the response to a field from r²SCAN, in our DFT code.

A field changes the inverse of ε∞ by r times the field, which is the linear electro-optic effect. In a field too fast for the crystal to change its shape, r has two parts. The electrons' is −4d/n⁴ along a principal axis, from the second-harmonic tensor d that was calculated with the piezoelectricity. In pm/V, with the light's pairs xx, yy, zz, yz, xz and xy as rows and the field along x, y and z as columns, it is:

```
-0.007  -0.013  -0.009
-0.039  -0.103  -0.007
-0.020   0.011   0.034
-0.040  -0.005   0.012
-0.009  -0.040  -0.021
-0.013  -0.036  -0.041
```

The ions' part comes from modes that both carry a dipole p and have a Raman tensor R. A field E moves the mode by p·E/ω², which changes ε∞ by 4πR/V times that. The dipoles and tensors are those calculated for the infrared and Raman spectra. Each mode gives the following to r₃₁, the largest entry of the whole, and to its own largest entry, in pm/V:

| cm⁻¹ | Symmetry | Size of p (e/√amu) | Size of R (Å²/√amu) | To r₃₁ | Its largest |
| --- | --- | --- | --- | --- | --- |
| 14.7 | A | 0.0195 | 0.094 | 0.0717 | 0.0717 |
| 18.8 | A | 0.0152 | 0.135 | -0.0075 | 0.0591 |
| 20.9 | A | 0.0290 | 0.157 | -0.0009 | 0.0680 |
| 21.1 | A | 0.0162 | 0.147 | 0.0133 | 0.0298 |
| 22.1 | A | 0.0251 | 0.303 | -0.0238 | 0.1146 |
| 24.2 | A | 0.0330 | 0.198 | 0.0160 | 0.1108 |
| 25.1 | A | 0.0161 | 0.278 | -0.0313 | 0.0481 |
| 25.9 | A | 0.0281 | 0.127 | 0.0369 | 0.0369 |
| 26.0 | A | 0.0065 | 0.286 | 0.0109 | 0.0196 |
| 27.8 | A | 0.0119 | 0.116 | -0.0065 | 0.0104 |
| 28.1 | A | 0.0380 | 0.278 | 0.1472 | 0.1472 |
| 28.8 | A | 0.0151 | 0.227 | -0.0035 | 0.0264 |
| 29.8 | A | 0.0396 | 0.277 | -0.0050 | 0.0966 |
| 30.7 | A | 0.0357 | 0.354 | 0.0288 | 0.1385 |
| 31.2 | A | 0.0409 | 0.208 | 0.0116 | 0.0936 |
| 32.8 | A | 0.0642 | 0.194 | -0.0001 | 0.0682 |
| 35.0 | A | 0.0428 | 0.277 | 0.0264 | 0.0767 |
| 36.1 | A | 0.0198 | 0.214 | 0.0186 | 0.0186 |
| 36.4 | A | 0.0184 | 0.147 | 0.0028 | 0.0206 |
| 37.1 | A | 0.0152 | 0.273 | -0.0081 | 0.0173 |
| 37.6 | A | 0.0307 | 0.124 | -0.0069 | 0.0214 |
| 38.4 | A | 0.0405 | 0.184 | 0.0547 | 0.0547 |
| 39.3 | A | 0.0084 | 0.290 | -0.0016 | 0.0106 |
| 40.5 | A | 0.0527 | 0.380 | 0.0266 | 0.0546 |
| 41.5 | A | 0.0160 | 0.336 | -0.0081 | 0.0271 |
| 42.1 | A | 0.0230 | 0.233 | 0.0012 | 0.0273 |
| 42.3 | A | 0.0357 | 0.199 | -0.0058 | 0.0161 |
| 43.9 | A | 0.0304 | 0.474 | -0.0363 | 0.0603 |
| 44.8 | A | 0.0344 | 0.320 | 0.0130 | 0.0316 |
| 45.5 | A | 0.0259 | 0.292 | 0.0040 | 0.0240 |
| 46.2 | A | 0.0649 | 0.386 | 0.0135 | 0.0925 |
| 46.8 | A | 0.0064 | 0.258 | 0.0017 | 0.0068 |
| 46.8 | A | 0.0581 | 0.140 | -0.0035 | 0.0354 |
| 47.9 | A | 0.0702 | 0.241 | 0.0011 | 0.0772 |
| 48.2 | A | 0.0392 | 0.343 | 0.0384 | 0.0391 |
| 48.5 | A | 0.0562 | 0.285 | 0.0534 | 0.0534 |
| 49.0 | A | 0.0223 | 0.534 | 0.0162 | 0.0325 |
| 50.0 | A | 0.0220 | 0.346 | -0.0009 | 0.0200 |
| 50.2 | A | 0.0177 | 0.384 | -0.0254 | 0.0254 |
| 51.3 | A | 0.0131 | 0.415 | 0.0096 | 0.0149 |
| 51.4 | A | 0.0462 | 0.231 | 0.0084 | 0.0279 |
| 51.7 | A | 0.0306 | 0.375 | -0.0046 | 0.0210 |
| 52.8 | A | 0.0220 | 0.382 | -0.0020 | 0.0206 |
| 53.3 | A | 0.0313 | 0.372 | -0.0137 | 0.0188 |
| 54.6 | A | 0.0428 | 0.338 | -0.0032 | 0.0353 |
| 54.7 | A | 0.0571 | 0.311 | -0.0021 | 0.0346 |
| 54.8 | A | 0.0185 | 0.242 | -0.0009 | 0.0084 |
| 55.3 | A | 0.0272 | 0.135 | -0.0019 | 0.0118 |
| 55.7 | A | 0.0744 | 0.236 | 0.0323 | 0.0456 |
| 56.8 | A | 0.0290 | 0.353 | 0.0003 | 0.0372 |
| 57.2 | A | 0.0305 | 0.275 | -0.0087 | 0.0121 |
| 58.0 | A | 0.0189 | 0.146 | -0.0001 | 0.0090 |
| 58.8 | A | 0.0287 | 0.426 | 0.0125 | 0.0319 |
| 59.1 | A | 0.0634 | 0.371 | -0.0098 | 0.0475 |
| 59.7 | A | 0.0311 | 0.238 | -0.0037 | 0.0126 |
| 60.3 | A | 0.0204 | 0.307 | 0.0003 | 0.0143 |
| 61.9 | A | 0.0378 | 1.181 | 0.0053 | 0.0782 |
| 64.0 | A | 0.0725 | 0.550 | 0.0149 | 0.0628 |
| 65.5 | A | 0.1251 | 0.509 | 0.0158 | 0.0950 |
| 67.3 | A | 0.0878 | 0.374 | 0.0122 | 0.0505 |
| 67.8 | A | 0.0653 | 0.464 | 0.0003 | 0.0378 |
| 68.5 | A | 0.0986 | 0.314 | 0.0107 | 0.0342 |
| 69.9 | A | 0.1257 | 0.269 | 0.0423 | 0.0522 |
| 71.5 | A | 0.1828 | 0.406 | -0.0037 | 0.1048 |
| 72.2 | A | 0.0795 | 0.472 | -0.0134 | 0.0503 |
| 72.5 | A | 0.0204 | 0.591 | -0.0106 | 0.0139 |
| 73.7 | A | 0.1932 | 0.377 | 0.0327 | 0.0829 |
| 74.0 | A | 0.2023 | 0.367 | -0.0039 | 0.0608 |
| 74.7 | A | 0.0428 | 0.173 | -0.0042 | 0.0087 |
| 77.2 | A | 0.1103 | 0.317 | 0.0069 | 0.0306 |
| 77.7 | A | 0.1126 | 0.687 | -0.0387 | 0.0820 |
| 78.7 | A | 0.0967 | 0.256 | -0.0013 | 0.0277 |
| 80.8 | A | 0.0718 | 0.175 | 0.0041 | 0.0141 |
| 81.8 | A | 0.0165 | 0.470 | -0.0002 | 0.0113 |
| 84.5 | A | 0.1558 | 0.291 | 0.0358 | 0.0358 |
| 85.5 | A | 0.1020 | 0.144 | -0.0012 | 0.0164 |
| 86.9 | A | 0.0666 | 0.497 | -0.0029 | 0.0303 |
| 88.6 | A | 0.0577 | 0.250 | 0.0017 | 0.0102 |
| 89.9 | A | 0.0359 | 0.791 | -0.0031 | 0.0274 |
| 92.3 | A | 0.1094 | 0.310 | 0.0074 | 0.0299 |
| 92.9 | A | 0.1435 | 0.529 | 0.0004 | 0.0587 |
| 93.9 | A | 0.0313 | 0.372 | 0.0008 | 0.0138 |
| 95.2 | A | 0.0474 | 0.488 | -0.0062 | 0.0151 |
| 95.9 | A | 0.0485 | 0.717 | 0.0082 | 0.0290 |
| 97.0 | A | 0.0260 | 0.835 | -0.0003 | 0.0157 |
| 97.8 | A | 0.0526 | 0.274 | 0.0041 | 0.0142 |
| 99.1 | A | 0.0451 | 0.421 | -0.0026 | 0.0091 |
| 99.3 | A | 0.0755 | 0.462 | 0.0004 | 0.0215 |
| 99.8 | A | 0.0531 | 0.421 | 0.0020 | 0.0180 |
| 101.5 | A | 0.0951 | 0.382 | -0.0045 | 0.0215 |
| 101.7 | A | 0.0264 | 0.368 | -0.0038 | 0.0056 |
| 114.9 | A | 0.2714 | 0.704 | -0.0495 | 0.0773 |
| 118.0 | A | 0.0963 | 0.216 | -0.0148 | 0.0148 |
| 119.5 | A | 0.1206 | 0.447 | -0.0129 | 0.0330 |
| 120.6 | A | 0.1790 | 0.421 | 0.0102 | 0.0292 |
| 122.2 | A | 0.1344 | 0.626 | -0.0184 | 0.0444 |
| 122.4 | A | 0.1731 | 0.969 | 0.0462 | 0.0702 |
| 123.7 | A | 0.0744 | 0.235 | 0.0000 | 0.0107 |
| 124.2 | A | 0.1049 | 0.758 | -0.0001 | 0.0396 |
| 124.4 | A | 0.2458 | 0.144 | -0.0010 | 0.0135 |
| 125.0 | A | 0.0353 | 0.690 | 0.0024 | 0.0100 |
| 125.7 | A | 0.0895 | 0.368 | -0.0008 | 0.0145 |
| 126.1 | A | 0.2380 | 0.324 | -0.0366 | 0.0366 |
| 127.6 | A | 0.1126 | 0.273 | 0.0010 | 0.0100 |
| 127.8 | A | 0.2160 | 0.548 | 0.0010 | 0.0604 |
| 128.4 | A | 0.1224 | 0.484 | 0.0097 | 0.0174 |
| 129.0 | A | 0.1423 | 0.385 | -0.0038 | 0.0193 |
| 129.9 | A | 0.1494 | 0.492 | 0.0020 | 0.0344 |
| 130.3 | A | 0.2177 | 0.209 | -0.0079 | 0.0230 |
| 130.8 | A | 0.1145 | 0.345 | 0.0131 | 0.0144 |
| 132.2 | A | 0.1184 | 0.414 | -0.0026 | 0.0160 |
| 133.1 | A | 0.2218 | 0.325 | -0.0125 | 0.0300 |
| 134.3 | A | 0.1465 | 0.213 | -0.0088 | 0.0088 |
| 134.8 | A | 0.0682 | 0.184 | 0.0008 | 0.0045 |
| 135.3 | A | 0.0395 | 0.240 | -0.0005 | 0.0033 |
| 136.2 | A | 0.2349 | 0.244 | -0.0101 | 0.0196 |
| 136.8 | A | 0.0448 | 0.278 | -0.0024 | 0.0071 |
| 138.5 | A | 0.0757 | 0.333 | -0.0024 | 0.0115 |
| 139.2 | A | 0.1900 | 0.335 | 0.0028 | 0.0286 |
| 141.1 | A | 0.0059 | 0.318 | 0.0000 | 0.0008 |
| 144.8 | A | 0.2316 | 0.434 | 0.0060 | 0.0499 |
| 150.5 | A | 0.3662 | 0.859 | 0.0124 | 0.1272 |
| 152.9 | A | 0.1131 | 0.783 | -0.0071 | 0.0329 |
| 153.3 | A | 0.1573 | 0.566 | -0.0183 | 0.0277 |
| 154.1 | A | 0.1122 | 2.244 | -0.0148 | 0.1034 |
| 154.9 | A | 0.2298 | 0.705 | 0.0073 | 0.0691 |
| 155.7 | A | 0.0486 | 0.478 | 0.0000 | 0.0084 |
| 156.1 | A | 0.1345 | 0.852 | -0.0113 | 0.0334 |
| 156.9 | A | 0.2722 | 1.499 | -0.0792 | 0.1123 |
| 157.2 | A | 0.0952 | 1.157 | 0.0243 | 0.0305 |
| 157.7 | A | 0.2008 | 2.870 | 0.1027 | 0.1458 |
| 158.2 | A | 0.1339 | 0.739 | -0.0180 | 0.0314 |
| 159.0 | A | 0.0821 | 2.474 | -0.0239 | 0.0522 |
| 160.0 | A | 0.0423 | 0.154 | 0.0002 | 0.0019 |
| 160.8 | A | 0.1405 | 1.060 | 0.0326 | 0.0326 |
| 161.7 | A | 0.1837 | 0.613 | 0.0169 | 0.0270 |
| 161.8 | A | 0.2301 | 0.419 | 0.0300 | 0.0318 |
| 163.5 | A | 0.1097 | 0.355 | 0.0056 | 0.0097 |
| 164.9 | A | 0.4692 | 0.436 | -0.0228 | 0.0645 |
| 165.7 | A | 0.0973 | 0.856 | 0.0077 | 0.0332 |
| 169.0 | A | 0.8596 | 0.181 | 0.0387 | 0.0514 |
| 171.0 | A | 1.0269 | 0.936 | 0.0652 | 0.3449 |
| 173.5 | A | 0.3703 | 0.698 | 0.0059 | 0.0956 |
| 175.1 | A | 0.0760 | 0.566 | -0.0114 | 0.0114 |
| 176.1 | A | 0.6075 | 1.035 | 0.0169 | 0.1815 |
| 179.3 | A | 0.3880 | 0.521 | 0.0219 | 0.0523 |
| 180.6 | A | 0.5960 | 1.157 | -0.1637 | 0.1637 |
| 181.8 | A | 0.6694 | 0.587 | -0.0293 | 0.0964 |
| 182.9 | A | 0.6187 | 0.420 | 0.0762 | 0.0762 |
| 186.7 | A | 0.2294 | 0.809 | 0.0218 | 0.0477 |
| 187.5 | A | 0.1785 | 0.510 | -0.0021 | 0.0146 |
| 188.9 | A | 0.1950 | 1.125 | 0.0009 | 0.0630 |
| 191.7 | A | 0.1888 | 1.069 | 0.0040 | 0.0586 |
| 193.8 | A | 0.3989 | 0.413 | 0.0015 | 0.0414 |
| 197.7 | A | 0.0672 | 2.449 | 0.0250 | 0.0371 |
| 198.8 | A | 0.3839 | 0.557 | 0.0096 | 0.0428 |
| 202.7 | A | 0.1687 | 2.328 | -0.0642 | 0.0915 |
| 203.8 | A | 0.3190 | 0.836 | -0.0378 | 0.0446 |
| 205.6 | A | 0.2495 | 1.566 | 0.0212 | 0.1111 |
| 207.4 | A | 0.1415 | 0.405 | 0.0087 | 0.0108 |
| 209.5 | A | 0.1899 | 1.111 | 0.0043 | 0.0285 |
| 210.5 | A | 0.2542 | 0.861 | -0.0070 | 0.0574 |
| 210.7 | A | 0.2085 | 0.984 | -0.0055 | 0.0385 |
| 212.1 | A | 0.1495 | 0.410 | -0.0022 | 0.0112 |
| 212.8 | A | 0.0657 | 0.534 | -0.0013 | 0.0065 |
| 214.7 | A | 0.5280 | 0.237 | -0.0128 | 0.0188 |
| 214.8 | A | 0.2335 | 0.495 | -0.0006 | 0.0235 |
| 216.4 | A | 0.7040 | 0.683 | 0.0604 | 0.0604 |
| 220.3 | A | 0.2543 | 0.662 | -0.0239 | 0.0239 |
| 222.9 | A | 0.0509 | 0.640 | 0.0002 | 0.0078 |
| 223.0 | A | 0.2884 | 0.845 | -0.0153 | 0.0316 |
| 224.4 | A | 0.0866 | 0.496 | 0.0087 | 0.0087 |
| 226.0 | A | 0.1063 | 0.596 | -0.0052 | 0.0104 |
| 228.9 | A | 0.2085 | 0.437 | -0.0015 | 0.0100 |
| 232.5 | A | 0.1492 | 0.503 | 0.0073 | 0.0125 |
| 236.2 | A | 0.1642 | 0.529 | 0.0030 | 0.0182 |
| 246.5 | A | 0.1929 | 0.484 | -0.0077 | 0.0118 |

Together with the electrons' part, the tensor at zero strain is:

```
 0.361   0.291   0.172
-0.016  -0.189  -0.231
 0.495   0.110  -0.415
-0.215  -0.227  -0.222
-0.068   0.010   0.176
-0.010  -0.199  -0.210
```

So r₃₁ is -0.020 from the electrons plus 0.515 from the ions, or 0.495 pm/V. The estimate for d gives an error of 0.001, an error of 0.21 Å² in each atom's Raman slopes 0.052, the tests of the frequencies 0.001 and the error of ε∞ 0.001, which is 0.052 in quadrature. A slow field also strains the crystal, which adds a part that isn't included. The light's frequency is taken as zero.

The error bars are numerical, and rounded up. They leave out the functional's own error, which is usually the larger, and all effects of temperature.

## Ordering F2-2 (P1)

It stands for 32% of the polymorph at 300 K. Its modes are its own, so what follows isn't averaged with other orderings.

The modes are from r²SCAN+rVV10, and the response to a field from r²SCAN, in our DFT code.

A field changes the inverse of ε∞ by r times the field, which is the linear electro-optic effect. In a field too fast for the crystal to change its shape, r has two parts. The electrons' is −4d/n⁴ along a principal axis, from the second-harmonic tensor d that was calculated with the piezoelectricity. In pm/V, with the light's pairs xx, yy, zz, yz, xz and xy as rows and the field along x, y and z as columns, it is:

```
-0.044  -0.006  -0.055
 0.003  -0.102   0.008
 0.024  -0.025  -0.053
-0.014   0.010  -0.024
-0.056  -0.016   0.025
-0.002   0.007  -0.015
```

The ions' part comes from modes that both carry a dipole p and have a Raman tensor R. A field E moves the mode by p·E/ω², which changes ε∞ by 4πR/V times that. The dipoles and tensors are those calculated for the infrared and Raman spectra. Each mode gives the following to r₃₁, the largest entry of the whole, and to its own largest entry, in pm/V:

| cm⁻¹ | Symmetry | Size of p (e/√amu) | Size of R (Å²/√amu) | To r₃₁ | Its largest |
| --- | --- | --- | --- | --- | --- |
| 12.4 | A | 0.0091 | 0.152 | 0.0683 | 0.0683 |
| 16.1 | A | 0.0199 | 0.124 | -0.0066 | 0.1016 |
| 16.9 | A | 0.0105 | 0.131 | -0.0377 | 0.0377 |
| 20.0 | A | 0.0354 | 0.210 | 0.0289 | 0.1639 |
| 21.0 | A | 0.0197 | 0.101 | 0.0322 | 0.0409 |
| 22.3 | A | 0.0351 | 0.177 | 0.0041 | 0.1024 |
| 24.2 | A | 0.0176 | 0.286 | 0.0110 | 0.0510 |
| 25.5 | A | 0.0242 | 0.221 | 0.0240 | 0.0482 |
| 26.8 | A | 0.0367 | 0.191 | 0.0464 | 0.0464 |
| 27.9 | A | 0.0190 | 0.194 | -0.0003 | 0.0492 |
| 28.3 | A | 0.0077 | 0.189 | 0.0072 | 0.0106 |
| 28.8 | A | 0.0205 | 0.315 | -0.0003 | 0.0592 |
| 29.5 | A | 0.0332 | 0.258 | 0.0620 | 0.0790 |
| 30.3 | A | 0.0221 | 0.192 | 0.0003 | 0.0423 |
| 30.8 | A | 0.0311 | 0.180 | 0.0147 | 0.0577 |
| 33.6 | A | 0.0301 | 0.254 | -0.0012 | 0.0796 |
| 34.0 | A | 0.0309 | 0.349 | -0.0179 | 0.0682 |
| 34.5 | A | 0.0525 | 0.201 | 0.0258 | 0.0638 |
| 35.4 | A | 0.0515 | 0.199 | 0.0104 | 0.0602 |
| 36.6 | A | 0.0066 | 0.184 | -0.0009 | 0.0104 |
| 37.8 | A | 0.0254 | 0.283 | -0.0089 | 0.0580 |
| 38.9 | A | 0.0543 | 0.173 | 0.0203 | 0.0406 |
| 39.3 | A | 0.0181 | 0.195 | 0.0038 | 0.0157 |
| 39.7 | A | 0.0554 | 0.308 | 0.0493 | 0.0694 |
| 41.1 | A | 0.0416 | 0.333 | -0.0025 | 0.0573 |
| 42.1 | A | 0.0285 | 0.244 | 0.0044 | 0.0230 |
| 43.1 | A | 0.0157 | 0.414 | -0.0117 | 0.0270 |
| 43.8 | A | 0.0284 | 0.302 | -0.0060 | 0.0277 |
| 44.7 | A | 0.0647 | 0.369 | -0.0150 | 0.0904 |
| 45.5 | A | 0.0459 | 0.194 | 0.0061 | 0.0481 |
| 45.8 | A | 0.0284 | 0.271 | 0.0018 | 0.0231 |
| 46.0 | A | 0.0545 | 0.311 | 0.0404 | 0.0503 |
| 47.0 | A | 0.0361 | 0.221 | -0.0028 | 0.0248 |
| 47.3 | A | 0.0429 | 0.385 | 0.0061 | 0.0595 |
| 47.9 | A | 0.0510 | 0.222 | 0.0067 | 0.0312 |
| 48.2 | A | 0.0182 | 0.492 | -0.0038 | 0.0335 |
| 48.8 | A | 0.0347 | 0.490 | -0.0207 | 0.0386 |
| 49.2 | A | 0.0263 | 0.222 | 0.0088 | 0.0197 |
| 50.1 | A | 0.0263 | 0.404 | -0.0249 | 0.0268 |
| 50.8 | A | 0.0369 | 0.301 | 0.0266 | 0.0325 |
| 51.1 | A | 0.0336 | 0.412 | -0.0035 | 0.0294 |
| 51.3 | A | 0.0364 | 0.245 | 0.0000 | 0.0266 |
| 52.6 | A | 0.0396 | 0.290 | -0.0161 | 0.0221 |
| 53.4 | A | 0.0351 | 0.273 | -0.0117 | 0.0156 |
| 53.6 | A | 0.0654 | 0.266 | 0.0410 | 0.0555 |
| 54.2 | A | 0.0182 | 0.321 | 0.0053 | 0.0127 |
| 55.0 | A | 0.0160 | 0.276 | 0.0031 | 0.0095 |
| 55.5 | A | 0.0420 | 0.184 | 0.0026 | 0.0142 |
| 56.5 | A | 0.0499 | 0.232 | -0.0027 | 0.0341 |
| 57.1 | A | 0.0434 | 0.300 | 0.0173 | 0.0293 |
| 57.7 | A | 0.0372 | 0.548 | 0.0014 | 0.0364 |
| 58.8 | A | 0.0406 | 0.329 | -0.0044 | 0.0277 |
| 59.4 | A | 0.0263 | 0.506 | -0.0001 | 0.0333 |
| 60.3 | A | 0.0545 | 0.462 | 0.0189 | 0.0494 |
| 61.3 | A | 0.0344 | 0.414 | 0.0000 | 0.0317 |
| 62.6 | A | 0.0299 | 0.791 | 0.0071 | 0.0333 |
| 63.4 | A | 0.0369 | 0.529 | 0.0055 | 0.0297 |
| 64.4 | A | 0.0879 | 0.880 | 0.0422 | 0.1180 |
| 65.9 | A | 0.1346 | 0.380 | 0.0614 | 0.0730 |
| 67.0 | A | 0.0764 | 0.310 | 0.0034 | 0.0377 |
| 68.0 | A | 0.0445 | 0.607 | -0.0020 | 0.0480 |
| 69.2 | A | 0.1248 | 0.727 | -0.0083 | 0.0978 |
| 71.4 | A | 0.0778 | 0.251 | 0.0061 | 0.0217 |
| 72.1 | A | 0.1212 | 0.420 | 0.0020 | 0.0572 |
| 72.8 | A | 0.1523 | 0.432 | 0.0147 | 0.0740 |
| 73.0 | A | 0.1817 | 0.215 | 0.0018 | 0.0431 |
| 73.6 | A | 0.1448 | 0.437 | 0.0049 | 0.0518 |
| 75.4 | A | 0.0758 | 0.455 | -0.0396 | 0.0396 |
| 77.5 | A | 0.0753 | 0.699 | -0.0055 | 0.0549 |
| 78.0 | A | 0.0747 | 0.198 | 0.0162 | 0.0167 |
| 79.2 | A | 0.0383 | 0.390 | 0.0010 | 0.0175 |
| 80.4 | A | 0.1458 | 0.299 | 0.0146 | 0.0449 |
| 81.4 | A | 0.0553 | 0.252 | 0.0022 | 0.0120 |
| 81.8 | A | 0.0905 | 0.395 | 0.0058 | 0.0392 |
| 82.6 | A | 0.1341 | 0.321 | -0.0104 | 0.0390 |
| 84.5 | A | 0.1704 | 0.254 | 0.0334 | 0.0355 |
| 86.1 | A | 0.0912 | 0.428 | 0.0059 | 0.0398 |
| 87.7 | A | 0.1446 | 0.394 | 0.0095 | 0.0509 |
| 89.6 | A | 0.0355 | 0.334 | 0.0015 | 0.0104 |
| 90.9 | A | 0.1030 | 0.356 | 0.0058 | 0.0239 |
| 91.3 | A | 0.0290 | 0.363 | -0.0005 | 0.0091 |
| 91.9 | A | 0.1008 | 0.417 | -0.0067 | 0.0323 |
| 93.4 | A | 0.1486 | 0.151 | 0.0103 | 0.0136 |
| 95.1 | A | 0.0764 | 0.448 | -0.0011 | 0.0305 |
| 96.2 | A | 0.0310 | 1.030 | -0.0007 | 0.0298 |
| 97.2 | A | 0.0491 | 0.745 | -0.0027 | 0.0233 |
| 97.9 | A | 0.0773 | 0.414 | 0.0026 | 0.0221 |
| 99.2 | A | 0.0406 | 0.218 | 0.0037 | 0.0071 |
| 99.5 | A | 0.0304 | 0.493 | -0.0133 | 0.0133 |
| 101.1 | A | 0.0422 | 0.719 | 0.0019 | 0.0267 |
| 102.2 | A | 0.0846 | 0.395 | 0.0031 | 0.0214 |
| 108.8 | A | 0.3306 | 0.545 | -0.0244 | 0.0977 |
| 113.6 | A | 0.1916 | 1.055 | -0.0281 | 0.1023 |
| 119.3 | A | 0.2480 | 0.359 | -0.0061 | 0.0443 |
| 122.9 | A | 0.0804 | 0.425 | 0.0102 | 0.0142 |
| 123.5 | A | 0.0902 | 0.659 | 0.0067 | 0.0245 |
| 124.0 | A | 0.0703 | 0.147 | -0.0022 | 0.0050 |
| 124.7 | A | 0.0750 | 0.247 | -0.0016 | 0.0073 |
| 125.1 | A | 0.1769 | 0.219 | -0.0029 | 0.0181 |
| 125.8 | A | 0.0493 | 0.417 | 0.0021 | 0.0083 |
| 126.3 | A | 0.1191 | 0.293 | 0.0052 | 0.0152 |
| 126.6 | A | 0.1930 | 0.452 | -0.0203 | 0.0369 |
| 126.9 | A | 0.0285 | 0.390 | -0.0032 | 0.0047 |
| 127.8 | A | 0.1880 | 0.591 | -0.0080 | 0.0345 |
| 128.0 | A | 0.0337 | 0.306 | 0.0030 | 0.0044 |
| 128.7 | A | 0.1839 | 0.372 | -0.0036 | 0.0264 |
| 129.0 | A | 0.0866 | 0.446 | 0.0081 | 0.0236 |
| 129.2 | A | 0.1832 | 0.355 | -0.0075 | 0.0225 |
| 130.5 | A | 0.1213 | 0.421 | 0.0005 | 0.0150 |
| 131.2 | A | 0.1319 | 0.313 | -0.0028 | 0.0185 |
| 131.9 | A | 0.1824 | 0.303 | -0.0018 | 0.0218 |
| 133.4 | A | 0.1253 | 0.204 | 0.0012 | 0.0106 |
| 134.2 | A | 0.1322 | 0.395 | 0.0094 | 0.0228 |
| 134.6 | A | 0.0844 | 0.307 | -0.0010 | 0.0097 |
| 135.4 | A | 0.1906 | 0.158 | 0.0003 | 0.0101 |
| 135.8 | A | 0.2476 | 0.334 | -0.0096 | 0.0302 |
| 136.3 | A | 0.1055 | 0.322 | -0.0028 | 0.0113 |
| 138.2 | A | 0.1190 | 0.467 | -0.0029 | 0.0306 |
| 139.7 | A | 0.1044 | 0.175 | -0.0007 | 0.0051 |
| 140.2 | A | 0.1025 | 0.278 | -0.0011 | 0.0087 |
| 141.2 | A | 0.0828 | 0.417 | -0.0004 | 0.0114 |
| 150.2 | A | 0.3384 | 1.070 | -0.0096 | 0.1135 |
| 151.2 | A | 0.0415 | 1.475 | -0.0015 | 0.0252 |
| 152.7 | A | 0.1667 | 0.416 | -0.0123 | 0.0203 |
| 154.8 | A | 0.1252 | 0.347 | 0.0060 | 0.0101 |
| 155.8 | A | 0.0077 | 0.860 | -0.0016 | 0.0027 |
| 156.1 | A | 0.0716 | 3.482 | -0.0100 | 0.0813 |
| 156.4 | A | 0.1588 | 1.277 | -0.0232 | 0.0634 |
| 156.6 | A | 0.2296 | 1.118 | 0.0306 | 0.0757 |
| 156.8 | A | 0.3186 | 2.021 | 0.1400 | 0.1670 |
| 157.6 | A | 0.0416 | 0.302 | -0.0014 | 0.0033 |
| 158.3 | A | 0.1354 | 0.610 | -0.0022 | 0.0362 |
| 158.9 | A | 0.0865 | 1.683 | -0.0240 | 0.0427 |
| 159.2 | A | 0.3424 | 0.946 | -0.0632 | 0.0728 |
| 160.1 | A | 0.2232 | 0.532 | -0.0041 | 0.0318 |
| 161.0 | A | 0.0841 | 0.626 | 0.0014 | 0.0240 |
| 161.4 | A | 0.0805 | 0.176 | 0.0037 | 0.0040 |
| 162.0 | A | 0.1417 | 0.341 | -0.0029 | 0.0166 |
| 163.6 | A | 0.3615 | 0.277 | 0.0167 | 0.0261 |
| 168.0 | A | 0.2755 | 0.980 | -0.0381 | 0.0740 |
| 168.5 | A | 0.8172 | 0.833 | 0.1095 | 0.2266 |
| 170.5 | A | 1.0633 | 0.938 | -0.0182 | 0.3350 |
| 171.9 | A | 0.1157 | 0.316 | 0.0103 | 0.0115 |
| 174.3 | A | 0.7645 | 1.023 | -0.0009 | 0.2952 |
| 175.3 | A | 0.3400 | 0.570 | 0.0138 | 0.0521 |
| 178.5 | A | 0.6752 | 0.848 | 0.0818 | 0.1484 |
| 179.3 | A | 0.5779 | 1.093 | -0.1478 | 0.1624 |
| 181.0 | A | 0.3191 | 1.040 | 0.0386 | 0.0858 |
| 181.7 | A | 0.3571 | 0.422 | 0.0093 | 0.0433 |
| 183.3 | A | 0.2482 | 0.523 | 0.0000 | 0.0439 |
| 186.6 | A | 0.3130 | 0.483 | 0.0285 | 0.0285 |
| 187.5 | A | 0.4315 | 0.493 | -0.0307 | 0.0466 |
| 190.8 | A | 0.0517 | 1.598 | -0.0001 | 0.0204 |
| 192.7 | A | 0.1206 | 0.450 | -0.0026 | 0.0113 |
| 196.2 | A | 0.2029 | 1.738 | 0.0511 | 0.0534 |
| 200.8 | A | 0.1839 | 1.956 | 0.0210 | 0.0627 |
| 201.8 | A | 0.2698 | 1.977 | -0.0792 | 0.1105 |
| 203.7 | A | 0.2789 | 1.463 | -0.0236 | 0.1133 |
| 205.1 | A | 0.3510 | 1.426 | -0.0310 | 0.1406 |
| 206.7 | A | 0.1711 | 0.546 | 0.0020 | 0.0156 |
| 208.3 | A | 0.1237 | 0.734 | 0.0058 | 0.0154 |
| 209.6 | A | 0.0922 | 1.248 | 0.0000 | 0.0275 |
| 211.5 | A | 0.1683 | 0.922 | 0.0061 | 0.0314 |
| 212.6 | A | 0.1184 | 0.433 | 0.0053 | 0.0098 |
| 213.3 | A | 0.4857 | 0.408 | 0.0111 | 0.0216 |
| 214.5 | A | 0.3964 | 0.716 | 0.0233 | 0.0629 |
| 216.3 | A | 0.1502 | 0.386 | -0.0015 | 0.0085 |
| 217.6 | A | 0.2475 | 0.396 | 0.0016 | 0.0160 |
| 219.0 | A | 0.7426 | 0.480 | -0.0283 | 0.0392 |
| 221.8 | A | 0.2270 | 0.337 | 0.0039 | 0.0073 |
| 223.8 | A | 0.0620 | 0.487 | 0.0030 | 0.0063 |
| 224.7 | A | 0.1062 | 0.806 | -0.0006 | 0.0191 |
| 226.3 | A | 0.1039 | 0.866 | -0.0038 | 0.0139 |
| 230.1 | A | 0.1669 | 0.458 | 0.0093 | 0.0093 |
| 232.9 | A | 0.2590 | 0.319 | 0.0043 | 0.0125 |
| 235.6 | A | 0.1389 | 0.711 | 0.0014 | 0.0235 |
| 245.9 | A | 0.2016 | 0.749 | -0.0090 | 0.0240 |

Together with the electrons' part, the tensor at zero strain is:

```
 0.142   0.209   0.088
 0.207  -0.151  -0.338
 0.584   0.139  -0.461
-0.259  -0.251  -0.348
-0.218   0.029   0.264
-0.067  -0.038  -0.089
```

So r₃₁ is 0.024 from the electrons plus 0.559 from the ions, or 0.584 pm/V. The estimate for d gives an error of 0.001, an error of 0.177 Å² in each atom's Raman slopes 0.047, the tests of the frequencies 0.001 and the error of ε∞ 0.001, which is 0.047 in quadrature. A slow field also strains the crystal, which adds a part that isn't included. The light's frequency is taken as zero.

The error bars are numerical, and rounded up. They leave out the functional's own error, which is usually the larger, and all effects of temperature.
